# Phonons of SnO in DFT: Ba4SnW3O14

Calculated with VASP (r²SCAN+rVV10) and phonopy.

## The displacements

| Run | Atom | Displacement (Å) | Energy above the undisplaced cell (meV) | Restoring force over displacement (eV/Å²) | Electronic steps |
| --- | --- | --- | --- | --- | --- |
| 1 | Sn 1 | −0.0169 0.0000 −0.0107 | 2.20 | 10.067 | 18 |
| 2 | O 33 | −0.0169 0.0000 −0.0107 | 2.07 | 8.460 | 17 |
| 3 | Sn 1 | 0.0169 0.0000 0.0107 | 2.40 | 9.343 | 12 |
| 4 | O 33 | 0.0169 0.0000 0.0107 | 2.15 | 8.992 | 16 |

## The run that the report quotes

```
DAV:  10    -0.105354867676E+04    0.22218E-04   -0.14032E-05  6424   0.845E-02    0.257E-02
DAV:  11    -0.105354855521E+04    0.12155E-03   -0.59117E-05  7384   0.716E-02    0.494E-03
DAV:  12    -0.105354852614E+04    0.29070E-04   -0.94225E-06  5208   0.398E-02    0.305E-03
DAV:  13    -0.105354851316E+04    0.12978E-04   -0.17522E-06  4288   0.180E-02    0.256E-03
DAV:  14    -0.105354849928E+04    0.13879E-04   -0.12058E-06  4144   0.405E-02    0.113E-03
DAV:  15    -0.105354850319E+04   -0.39049E-05   -0.25110E-06  4240   0.106E-02    0.173E-03
DAV:  16    -0.105354850295E+04    0.23718E-06   -0.14798E-06  4000   0.229E-02
   1 F= -.10535485E+04 E0= -.10535476E+04  d E =-.170767E-02
```

```
  FREE ENERGIE OF THE ION-ELECTRON SYSTEM (eV)
  ---------------------------------------------------
  free  energy   TOTEN  =     -1053.54850295 eV

  energy  without entropy=    -1053.54679528  energy(sigma->0) =    -1053.54764912
 POSITION                                       TOTAL-FORCE (eV/Angst)
 -----------------------------------------------------------------------------------
    -13.28107      1.89971     -9.56627        -0.167910     -0.000646     -0.070859
     -5.69914     -1.89971      0.00000         0.009607     -0.000397     -0.014730
     -9.49856      5.69914      0.00000         0.004264      0.002653     -0.000069
     -5.69914      5.69914      0.00000        -0.002472      0.003759     -0.007966
    -13.29799      1.89971      0.00000         0.006112     -0.006515      0.001602
     -9.49856      1.89971      0.00000        -0.001762     -0.003739     -0.009412
     -5.69914      1.89971      0.00000         0.003170      0.003953      0.001856
     -1.89971      1.89971      0.00000         0.001911      0.000584     -0.002563
    -13.29799      1.89971     -4.78847        -0.001824     -0.000662      0.005857
     -9.49856      1.89971     -4.78847         0.000489     -0.000209      0.000233
     -5.69914      1.89971     -4.78847        -0.001006      0.001867      0.002162
     -1.89971      1.89971     -4.78847         0.000440     -0.000293      0.000035
    -17.09742      5.69914     -4.78847        -0.001641     -0.005519      0.005826
    -13.29799      5.69914     -4.78847        -0.000285      0.000457     -0.000717
     -9.49856      5.69914     -4.78847         0.001475      0.004290      0.006207
     -5.69914      5.69914     -4.78847        -0.000064      0.000258     -0.000941
     -0.00000      0.00000      0.00000         0.017178      0.029011     -0.003982
    -15.19770      3.79943      0.00000         0.018470     -0.030820     -0.004151
    -11.39828      3.79943      0.00000         0.002417     -0.001215      0.000514
     -7.59885      3.79943      0.00000        -0.000154      0.001363     -0.000416
     -3.79943      3.79943      0.00000         0.000594      0.000659     -0.002414
    -11.39828     -0.00000      0.00000         0.017393     -0.030553     -0.005033
     -7.59885      0.00000      0.00000         0.017633      0.029633     -0.004010
     -3.79943      0.00000      0.00000         0.002738      0.001404     -0.000443
     -3.79943      3.79943     -4.78847        -0.001506      0.001615      0.002709
    -11.39828     -0.00000     -4.78847        -0.001481     -0.001565      0.002820
     -7.59885      0.00000     -4.78847         0.004059      0.000604      0.004318
    -11.39828      7.59885     -4.78847        -0.000146      0.000844      0.000064
     -7.59885      7.59885     -4.78847         0.001843      0.000365      0.000693
    -15.19770      3.79943     -4.78847        -0.002009     -0.001052      0.002097
    -11.39828      3.79943     -4.78847        -0.001679     -0.000627      0.002330
     -7.59885      3.79943     -4.78847         0.006339     -0.000137      0.005074
    -15.19770      1.89971     -8.42898         0.015583      0.000537      0.004075
    -11.39828      1.89971     -8.42898         0.038727      0.000418      0.040042
    -15.19770      9.49856     -8.42898        -0.007481      0.000108     -0.005214
    -11.39828      9.49857     -8.42898        -0.000085     -0.007010     -0.001392
    -18.99713      5.69914     -8.42898         0.002059      0.008123     -0.007376
    -15.19770      5.69914     -8.42898        -0.000747      0.007566      0.000083
    -11.39828      5.69914     -8.42898         0.002533     -0.008695     -0.007421
     -7.59885      5.69914     -8.42898        -0.003377     -0.000861     -0.004350
    -15.19770      1.89971     -3.64051         0.000735      0.000184     -0.008292
    -11.39828      1.89971     -3.64051         0.000747      0.001338     -0.009938
     -7.59885      1.89971     -3.64051        -0.001013     -0.000693     -0.008939
     -3.79943      1.89971     -3.64051         0.000278     -0.000809     -0.005188
    -18.99713      5.69914     -3.64051        -0.000020      0.001017     -0.008624
    -15.19770      5.69914     -3.64051         0.002065      0.000887     -0.006874
    -11.39828      5.69914     -3.64051         0.000053     -0.000533     -0.005521
     -7.59885      5.69914     -3.64051        -0.001672     -0.001280     -0.008039
    -13.29799     -0.00000     -5.93643         0.003379      0.001350      0.003268
     -9.49856      0.00000     -5.93643        -0.000550      0.001841     -0.002653
    -13.29799      7.59885     -5.93643        -0.001213     -0.001174      0.005513
     -9.49856      7.59885     -5.93643        -0.000836     -0.001310      0.005264
    -17.09742      3.79943     -5.93643         0.000573      0.001875      0.006200
    -13.29799      3.79943     -5.93643         0.003511     -0.000608      0.002969
     -9.49856      3.79943     -5.93643        -0.001918     -0.001288     -0.002624
     -5.69914      3.79943     -5.93643        -0.001126     -0.000543      0.006813
    -13.29799     -0.00000     -1.14796        -0.006431      0.001676      0.003753
     -9.49856     -0.00000     -1.14796         0.022152     -0.008394      0.031307
     -5.69914     -0.00000     -1.14796        -0.005984     -0.003342      0.010168
     -1.89971      0.00000     -1.14796        -0.007622     -0.000694      0.002529
    -17.09742      3.79943     -1.14796         0.021998      0.008932      0.031478
    -13.29799      3.79943     -1.14796        -0.005898      0.004482      0.010298
     -9.49856      3.79943     -1.14796        -0.000827      0.000816      0.005345
     -5.69914      3.79943     -1.14796         0.000217     -0.003288      0.006647
 -----------------------------------------------------------------------------------
    total drift:                               -0.001401     -0.000940     -0.000479
```

## Frequencies at the wave vectors that the supercell holds, in THz

(0.250, 0.250, 0.000): 0.72 1.60 3.64 4.03 4.94 6.04 6.48 9.62 10.76 11.59 14.57 14.99

(0.000, 0.000, 0.500): 1.48 1.49 1.66 3.37 3.38 6.19 8.24 8.26 10.48 13.74 13.81 15.94

(−0.250, −0.250, 0.500): 1.87 2.02 3.44 4.05 4.84 5.94 7.03 9.80 11.21 11.34 12.93 15.61

(0.375, −0.125, 0.250): 2.02 2.31 3.22 3.47 5.21 5.83 9.07 10.04 10.85 11.82 13.38 14.64

(0.500, 0.500, 0.000): 2.04 2.06 4.46 4.47 5.90 5.97 5.98 6.04 6.16 6.21 15.95 15.99

(0.500, 0.500, 0.500): 3.12 3.12 4.56 4.57 5.97 5.99 6.00 6.03 8.58 8.62 15.52 15.57
